# Local structure and the atoms' vibrations: Y2Si3Se3F30, polymorph S838

The nominal charges in Y2Si3Se3F30 are Y +3, Si +4, Se +4 and F -1.

Local structure and the atoms' vibrations of polymorph S838: near contacts, from the learned potential's harmonic phonons
| Pair | Contacts in the primitive cell | Mean length (Å) | Static variance (Å²) | Thermal σ² at 20 K (Å²) | At 300 K | Range of lengths (Å) | Range of σ² at 300 K |
| --- | --- | --- | --- | --- | --- | --- | --- |
| Si–F | 12 | 1.553 | 0.0000 | 0.0015 | 0.0016 | 1.548 to 1.557 | 0.0015 to 0.0016 |
| Se–F | 12 | 1.754 | 0.0079 | 0.0019 | 0.0023 | 1.674 to 1.935 | 0.0016 to 0.0042 |
| Y–F | 14 | 2.221 | 0.0022 | 0.0030 | 0.0051 | 2.152 to 2.306 | 0.0036 to 0.0075 |

The atoms' vibrations in S838, where β is the reduced partition function ratio for a nominal isotope one unit heavier than the element's mean mass
| Element | Kinetic energy at 300 K (meV) | Mean force constant (N/m) | 1000 ln β per mass unit at 300 K | At 600 K |
| --- | --- | --- | --- | --- |
| F | 49.63 | 193 | 20.99 | 5.89 |
| Si | 70.64 | 943 | 42.37 | 12.89 |
| Se | 47.34 | 612 | 4.14 | 1.14 |
| Y | 42.86 | 301 | 1.76 | 0.45 |

Limits and warnings
The motion is harmonic, so the peaks are symmetric. These values have no error bar of their own.
For these phonons DFT's structure of S838 was relaxed afresh in the learned potential, which changed it by 5.6% in volume and up to 0.26 Å in an atom's place. The phonons are those of the result, which can differ from the search's structure too.
With the force constants interpolated between the supercell's own wave vectors, S838 has imaginary modes down to 0.46i THz, which are left out of any sum that meets them. At q = (−1/17, 2/17, −6/17) in the conventional cell's reciprocal axes, interpolation gives 0.46i THz, and a supercell that holds that wave vector gives 0.22 THz. So that mode is an artefact of the interpolation. False softness tends to overstate the atoms' thermal motion, and makes other values that hang on the lowest modes less sure.
In S838 68% of the rms force at 300 K isn't harmonic, so its values at that temperature and above are rough.
For F in S838 43% of the rms force isn't harmonic at 100 K, so that element's motion is rough from there.
No separate long-range electric term is added to the phonons, so the splitting of longitudinal from transverse optical modes is missing at Γ and rough near it.

Wall time and hardware
The phonons, the pair distributions and the neutron spectra together, in the learned potential, for S838 (38 atoms in the cell): 61 s on one H100 and 20 CPU cores, both shared with up to five other calculations.
